# Phonons of Ac2Sn3 in DFT: AcV9Sn2

Calculated with VASP (r²SCAN+rVV10) and phonopy.

## The displacements

| Run | Atom | Displacement (Å) | Energy above the undisplaced cell (meV) | Restoring force over displacement (eV/Å²) | Electronic steps |
| --- | --- | --- | --- | --- | --- |
| 1 | Ac 1 | 0.0101 0.0173 0.0001 | 1.04 | 4.777 | 15 |
| 2 | Ac 1 | −0.0024 −0.0066 0.0187 | 0.40 | 5.274 | 15 |
| 3 | Ac 1 | 0.0137 −0.0146 0.0000 | 0.92 | 5.049 | 13 |
| 4 | Ac 5 | 0.0101 0.0173 0.0001 | 2.23 | 5.566 | 15 |
| 5 | Ac 5 | −0.0024 −0.0066 0.0187 | 0.67 | 4.862 | 15 |
| 6 | Ac 5 | 0.0137 −0.0146 0.0000 | −0.10 | 6.247 | 11 |
| 7 | Ac 9 | 0.0101 0.0173 0.0001 | 1.28 | 5.460 | 12 |
| 8 | Ac 9 | −0.0024 −0.0066 0.0187 | 1.79 | 5.986 | 14 |
| 9 | Ac 9 | 0.0137 −0.0146 0.0000 | 1.14 | 4.686 | 13 |
| 10 | Ac 13 | 0.0101 0.0173 0.0001 | 0.54 | 4.642 | 14 |
| 11 | Ac 13 | −0.0024 −0.0066 0.0187 | 0.73 | 5.448 | 13 |
| 12 | Ac 13 | 0.0137 −0.0146 0.0000 | 1.22 | 4.072 | 14 |
| 13 | Sn 17 | 0.0101 0.0173 0.0001 | 0.83 | 3.944 | 14 |
| 14 | Sn 17 | −0.0024 −0.0066 0.0187 | 0.48 | 3.852 | 13 |
| 15 | Sn 17 | 0.0137 −0.0146 0.0000 | 0.37 | 4.635 | 14 |
| 16 | Sn 21 | 0.0101 0.0173 0.0001 | 1.47 | 3.730 | 17 |
| 17 | Sn 21 | −0.0024 −0.0066 0.0187 | 1.41 | 5.245 | 14 |
| 18 | Sn 21 | 0.0137 −0.0146 0.0000 | −0.01 | 3.090 | 13 |
| 19 | Sn 25 | 0.0101 0.0173 0.0001 | 1.34 | 3.121 | 15 |
| 20 | Sn 25 | −0.0024 −0.0066 0.0187 | 0.86 | 4.854 | 17 |
| 21 | Sn 25 | 0.0137 −0.0146 0.0000 | 1.15 | 4.379 | 16 |
| 22 | Sn 29 | 0.0101 0.0173 0.0001 | 0.23 | 4.285 | 14 |
| 23 | Sn 29 | −0.0024 −0.0066 0.0187 | 0.52 | 5.462 | 15 |
| 24 | Sn 29 | 0.0137 −0.0146 0.0000 | 0.69 | 4.570 | 15 |
| 25 | Sn 33 | 0.0101 0.0173 0.0001 | 0.37 | 4.946 | 15 |
| 26 | Sn 33 | −0.0024 −0.0066 0.0187 | 2.29 | 6.262 | 14 |
| 27 | Sn 33 | 0.0137 −0.0146 0.0000 | 0.43 | 5.491 | 11 |
| 28 | Sn 37 | 0.0101 0.0173 0.0001 | 0.63 | 4.346 | 15 |
| 29 | Sn 37 | −0.0024 −0.0066 0.0187 | 1.14 | 5.831 | 11 |
| 30 | Sn 37 | 0.0137 −0.0146 0.0000 | 0.79 | 4.220 | 13 |
| 31 | Ac 1 | −0.0101 −0.0173 −0.0001 | 0.88 | 4.790 | 14 |
| 32 | Ac 1 | 0.0024 0.0066 −0.0187 | 1.71 | 5.259 | 14 |
| 33 | Ac 1 | −0.0137 0.0146 −0.0000 | 1.09 | 5.075 | 17 |
| 34 | Ac 5 | −0.0101 −0.0173 −0.0001 | −0.02 | 5.479 | 14 |
| 35 | Ac 5 | 0.0024 0.0066 −0.0187 | 1.30 | 4.904 | 12 |
| 36 | Ac 5 | −0.0137 0.0146 −0.0000 | 2.60 | 6.277 | 15 |
| 37 | Ac 9 | −0.0101 −0.0173 −0.0001 | 0.92 | 5.529 | 14 |
| 38 | Ac 9 | 0.0024 0.0066 −0.0187 | 0.63 | 6.100 | 15 |
| 39 | Ac 9 | −0.0137 0.0146 −0.0000 | 0.73 | 4.692 | 14 |
| 40 | Ac 13 | −0.0101 −0.0173 −0.0001 | 1.32 | 4.640 | 15 |
| 41 | Ac 13 | 0.0024 0.0066 −0.0187 | 1.46 | 5.465 | 15 |
| 42 | Ac 13 | −0.0137 0.0146 −0.0000 | 0.41 | 4.037 | 13 |
| 43 | Sn 17 | −0.0101 −0.0173 −0.0001 | 0.76 | 3.989 | 11 |
| 44 | Sn 17 | 0.0024 0.0066 −0.0187 | 1.06 | 3.755 | 12 |
| 45 | Sn 17 | −0.0137 0.0146 −0.0000 | 1.47 | 4.470 | 13 |
| 46 | Sn 21 | −0.0101 −0.0173 −0.0001 | 0.05 | 3.773 | 15 |
| 47 | Sn 21 | 0.0024 0.0066 −0.0187 | 0.73 | 5.441 | 16 |
| 48 | Sn 21 | −0.0137 0.0146 −0.0000 | 1.31 | 3.298 | 13 |
| 49 | Sn 25 | −0.0101 −0.0173 −0.0001 | −0.08 | 2.924 | 12 |
| 50 | Sn 25 | 0.0024 0.0066 −0.0187 | 1.09 | 4.894 | 15 |
| 51 | Sn 25 | −0.0137 0.0146 −0.0000 | 0.58 | 4.245 | 15 |
| 52 | Sn 29 | −0.0101 −0.0173 −0.0001 | 1.50 | 4.318 | 14 |
| 53 | Sn 29 | 0.0024 0.0066 −0.0187 | 1.69 | 5.527 | 14 |
| 54 | Sn 29 | −0.0137 0.0146 −0.0000 | 1.10 | 4.335 | 14 |
| 55 | Sn 33 | −0.0101 −0.0173 −0.0001 | 1.61 | 4.840 | 14 |
| 56 | Sn 33 | 0.0024 0.0066 −0.0187 | 0.19 | 6.134 | 14 |
| 57 | Sn 33 | −0.0137 0.0146 −0.0000 | 1.78 | 5.551 | 15 |
| 58 | Sn 37 | −0.0101 −0.0173 −0.0001 | 1.15 | 4.543 | 13 |
| 59 | Sn 37 | 0.0024 0.0066 −0.0187 | 1.16 | 5.702 | 15 |
| 60 | Sn 37 | −0.0137 0.0146 −0.0000 | 0.92 | 4.258 | 14 |

## The run that the report quotes

```
DAV:   8    -0.170881827948E+04    0.80836E-04   -0.67233E-04 16336   0.141E-01    0.312E-02
DAV:   9    -0.170881823231E+04    0.47166E-04   -0.16159E-04 15440   0.162E-01    0.137E-02
DAV:  10    -0.170881822984E+04    0.24721E-05   -0.64454E-05 13864   0.527E-02    0.778E-03
DAV:  11    -0.170881822651E+04    0.33298E-05   -0.83455E-06  7672   0.256E-02    0.543E-03
DAV:  12    -0.170881821753E+04    0.89733E-05   -0.32569E-06  6520   0.250E-02    0.296E-03
DAV:  13    -0.170881821959E+04   -0.20535E-05   -0.13619E-06  5600   0.223E-02    0.190E-03
DAV:  14    -0.170881821947E+04    0.12129E-06   -0.12630E-06  5504   0.185E-02
   1 F= -.17088182E+04 E0= -.17087760E+04  d E =-.844929E-01
```

```
  FREE ENERGIE OF THE ION-ELECTRON SYSTEM (eV)
  ---------------------------------------------------
  free  energy   TOTEN  =     -1708.81821947 eV

  energy  without entropy=    -1708.73372657  energy(sigma->0) =    -1708.77597302
 POSITION                                       TOTAL-FORCE (eV/Angst)
 -----------------------------------------------------------------------------------
      7.61848     -7.27338      4.14627         0.019021     -0.016811      0.014750
      6.07373      1.62150      4.16327         0.019844     -0.017165      0.014095
      4.51087      3.45649      6.78377        -0.020338      0.015580     -0.014292
      6.05562     -5.43839      6.76677        -0.017518      0.014077     -0.012309
      1.36558     -0.40742      5.39242         0.003843     -0.040183     -0.030910
      8.12238     -0.39395      5.40998         0.004922     -0.041069     -0.031682
     10.76377     -3.40947      5.53762        -0.003205      0.041105      0.033228
      4.00697     -3.42294      5.52006        -0.003987      0.041438      0.030900
      2.62949      1.15716      0.60563        -0.037934     -0.021587     -0.001173
      9.38629      1.17063      0.62320        -0.039708     -0.018771     -0.001036
      9.49986     -4.97405     10.32441         0.039349      0.018385      0.000874
      2.74306     -4.98752     10.30684         0.038676      0.019426      0.001084
      9.51641     -4.08207      1.42437         0.029203      0.027652      0.090407
      7.97167      4.81281      1.44136         0.028717      0.017427      0.040111
      2.61294      0.26518      9.50567        -0.034554     -0.017373     -0.041555
      4.15768     -8.62970      9.48868        -0.028962     -0.016642     -0.040053
      8.00431     -8.58799      9.48633         0.064885      0.022642     -0.170675
      6.46194      0.31349      9.48460         0.048067      0.004629     -0.045406
      4.12267      4.76450      1.46244        -0.045755     -0.005072      0.046701
      5.66741     -4.13038      1.44544        -0.047743     -0.004873      0.045530
      0.87198     -0.45169      2.47237         0.009908      0.007080      0.000558
      7.62878     -0.43822      2.48994         0.009448      0.007212      0.000802
     11.25737     -3.36520      8.45767        -0.010126     -0.006434     -0.000712
      4.50057     -3.37867      8.44010        -0.009920     -0.006405      0.000408
      1.09231     -2.53645      8.11690        -0.000222     -0.001568      0.037424
      7.84911     -2.52298      8.13446        -0.000235     -0.005295      0.031809
     11.03704     -1.28044      2.81314        -0.000012      0.007036     -0.031857
      4.28024     -1.29391      2.79558        -0.001013      0.004231     -0.029628
      6.00671      2.07479      0.58661         0.018923     -0.077187     -0.009384
      7.55146     -6.82009      0.56961         0.002843     -0.097959      0.007895
      6.12264     -5.89168     10.34343        -0.022361      0.081005      0.008565
      4.57789      3.00320     10.36043        -0.018894      0.077267      0.009725
      2.66934      2.52251      3.66184        -0.008955      0.000176     -0.034152
      9.42614      2.53598      3.67940        -0.010052      0.001452     -0.035578
      9.46001     -6.33940      7.26820        -0.002309     -0.018486      0.052860
      2.70322     -6.35287      7.25064         0.009970     -0.001354      0.035792
      7.54475     -3.69300      4.10905        -0.004552      0.026312      0.026726
      6.00000      5.20187      4.12605        -0.003415      0.025060      0.027389
      4.58460     -0.12389      6.82099         0.002813     -0.026036     -0.026339
      6.12935     -9.01876      6.80399         0.021338     -0.018923     -0.000897
 -----------------------------------------------------------------------------------
    total drift:                                0.000286      0.000572     -0.001422
```

## Frequencies at the wave vectors that the supercell holds, in THz

(0.500, 0.500, 0.000): 0.94 1.19 1.26 1.41 1.42 1.49 1.56 1.59 1.62 1.69 1.70 1.72 1.77 1.83 1.84 2.00 2.03 2.06 2.09 2.14 2.17 2.22 2.29 2.35 2.37 2.38 2.40 2.49 2.53 2.54 2.65 2.67 2.86 2.90 2.95 2.98 2.98 3.05 3.07 3.11 3.18 3.23 3.24 3.27 3.29 3.31 3.40 3.44 3.50 3.52 3.64 3.69 3.87 4.23 4.40 4.41 4.55 4.64 4.65 4.70
